# Inelastic neutron scattering: Na3Hg2HN6O19, polymorph S4

The nominal charges in Na3Hg2HN6O19 are Na +1, Hg +2, H +1, N +5 and O -2.

Inelastic neutron scattering of polymorph S4: peaks of a powder's coherent one-phonon spectrum at 20 K, from the learned potential's phonons, averaged over Q from 2 to 10 1/Å
A peak is a bin, 1.29 meV wide, that stands over three combined standard errors above the dip between it and any higher one. The search starts after the first bin that lies wholly above 0.1 THz, and at most the ten highest are listed.
| Energy (meV) | THz | S (fm² per meV and atom) | Standard error of S over ten batches of directions |
| --- | --- | --- | --- |
| 4.5 | 1.10 | 0.3423 | ±0.0037 |
| 7.1 | 1.72 | 0.3179 | ±0.0038 |
| 9.7 | 2.35 | 0.2999 | ±0.0042 |
| 14.9 | 3.60 | 0.2528 | ±0.0036 |
| 27.8 | 6.73 | 0.0551 | ±0.0006 |
| 38.2 | 9.23 | 0.0468 | ±0.0007 |
| 88.6 | 21.43 | 0.0332 | ±0.0004 |
| 95.1 | 23.00 | 0.0492 | ±0.0003 |
| 101.6 | 24.56 | 0.0578 | ±0.0005 |
| 104.2 | 25.19 | 0.0557 | ±0.0006 |

Limits and warnings
The bars cover the sampling alone. Incoherent scattering, absorption, scattering by several phonons and the modes' widths are left out, as is which Q and E an instrument can reach.
With the force constants interpolated between the supercell's own wave vectors, S4 has imaginary modes down to 0.22i THz, which are left out of any sum that meets them. At q = (0, 0, 1/5) in the conventional cell's reciprocal axes, interpolation gives 0.22i THz, and a supercell that holds that wave vector gives 0.29 THz. So that mode is an artefact of the interpolation.
In S4 58% of the rms force at 600 K isn't harmonic, so its values at that temperature and above are rough.
For H in S4 51% of the rms force isn't harmonic at 100 K, so that element's motion is rough from there.
No separate long-range electric term is added to the phonons, so the splitting of longitudinal from transverse optical modes is missing at Γ and rough near it.
Neutrons are strongly absorbed by natural Hg, and that absorption is left out.
Ordinary hydrogen scatters mostly incoherently, so a measured spectrum would follow its own motion instead.

Wall time and hardware
The phonons, the pair distributions and the neutron spectra together, in the learned potential, for S4 (62 atoms in the cell): 56 s on one H100 and 20 CPU cores, both shared with up to five other calculations.
